# A search for surface states for S12: LiErAlPbBr9

Its self-consistent runs, the preliminary ones and those for corrections included. Energies and band edges depend on the cutoff and k-points, and different programs and functionals share no zero. A gap that is reported also takes in k-points off these meshes
| Program | Functional | Cutoff (eV) | Cell | Å³/atom | k-points | Energy (eV) | Band edges on its mesh (eV) | Pressure (GPa) | Largest force (eV/Å) |
| --- | --- | --- | --- | --- | --- | --- | --- | --- | --- |
| Our DFT code | pbesol (4f in the core) | 500 | Li2Pb2Er2Al2Br18 | 31.420 | 7 | −90863.13222 | 2.3922 5.5760 | −0.131 | 0.1420 |
| Our DFT code | pbesol (4f in the core) | 500 | Li2Pb2Er2Al2Br18 | 31.420 | 26 | −90863.13309 | 2.3921 5.5760 | −0.132 | 0.1417 |
| Our DFT code | pbesol (4f in the core) | 500 | Li2Pb2Er2Al2Br18 | 31.420 | 7 | −90863.13222 | 2.3922 5.5760 |  |  |
| Our DFT code | pbesol (4f in the core) | 500 | Br36Li4Al4Er4Pb4 | 61.978 | 4 | −181725.63709 | −2.3386 1.0544 | −0.043 | 0.0125 |
| Our DFT code | pbesol (4f in the core) | 500 | Br36Li4Al4Er4Pb4 | 61.978 | 4 | −181725.63719 | −2.3433 1.0695 | −0.043 | 0.0125 |
| Our DFT code | pbesol (4f in the core) | 500 | Li2Pb2Er2Al2Br18 | 31.420 | 14 | −90863.13278 | 2.3888 5.5888 | −0.132 | 0.1418 |
| Our DFT code | pbesol (4f in the core) | 500 | Br36Pb4Al4Li4Er4 | 65.171 | 4 | −181725.39140 | −2.4183 0.5862 | −0.027 | 0.1663 |
| Our DFT code | pbesol (4f in the core) | 500 | Li2Pb2Er2Al2Br18 | 31.420 | 14 | −90863.13262 | 2.3921 5.5760 | −0.132 | 0.1418 |
| Our DFT code | pbesol (4f in the core) | 500 | Br36Pb4Al4Er4Li4 | 65.813 | 4 | −181724.76365 | −2.4385 0.4372 | −0.046 | 0.3193 |
| Our DFT code | pbesol (4f in the core) | 500 | Br36Er4Li4Pb4Al4 | 67.787 | 4 | −181724.24366 | −2.4550 0.6204 | −0.091 | 0.1837 |
| Our DFT code | pbesol (4f in the core) | 500 | Li2Pb2Er2Al2Br18 | 31.420 | 12 | −90863.13269 | 2.3922 5.5760 | −0.132 | 0.1419 |
| Our DFT code | pbesol (4f in the core) | 500 | Br54Li6Al6Er6Pb6 | 51.792 | 4 | −272588.75993 | −1.3534 1.9682 | −0.080 | 0.1429 |
| Our DFT code | pbesol (4f in the core) | 500 | Br54Li6Al6Er6Pb6 | 51.792 | 4 | −272588.76006 | −1.3576 1.9826 | −0.080 | 0.1429 |
| Our DFT code | pbesol (4f in the core) | 500 | Li2Pb2Er2Al2Br18 | 31.420 | 7 | −90863.13230 | 2.3921 5.5760 | −0.131 | 0.1418 |
